# A search for the whole electrode reaction for S721: Mg5V4SeS12

Its self-consistent runs, the preliminary ones and those for corrections included. Energies and band edges depend on the cutoff and k-points, and different programs and functionals share no zero
| Program | Functional | Cutoff (eV) | Cell | Å³/atom | k-points | Energy (eV) | Pressure (GPa) | Largest force (eV/Å) |
| --- | --- | --- | --- | --- | --- | --- | --- | --- |
| VASP | r2scan+rvv10 (spin) | 500 | Mg1S1 | 17.665 | 10 | −15.25140 |  | 0.0000 |
| VASP | r2scan+rvv10 | 600 | Mg1S1 | 17.398 | 10 | −15.25398 | −0.009 | 0.0000 |
| VASP | r2scan+rvv10 | 600 | Mg1S1 | 17.398 | 29 | −15.26303 | −0.018 | 0.0000 |
| VASP | r2scan+rvv10 (spin) | 500 | V8S12 | 16.235 | 8 | −244.95594 |  | 0.0484 |
| VASP | r2scan+rvv10 (spin) | 600 | V8S12 | 15.953 | 8 | −245.26231 | 0.018 | 0.0029 |
| VASP | r2scan+rvv10 (spin) | 600 | V8S12 | 15.953 | 21 | −245.27300 | 0.029 | 0.0083 |
| VASP | r2scan+rvv10 | 500 | V8S12 | 15.953 | 8 | −242.87875 |  | 0.4115 |
| VASP | r2scan+rvv10 (spin) | 500 | V8S12 | 15.953 | 8 | −245.10503 |  | 0.0026 |
| VASP | r2scan+rvv10 (spin) | 500 | V8S12 | 15.953 | 8 | −245.10504 |  | 0.0032 |
| VASP | r2scan+rvv10 (spin) | 500 | V8S12 | 15.953 | 8 | −245.01791 |  | 0.0921 |
| VASP | r2scan+rvv10 (spin) | 500 | V16S24 | 15.953 | 10 | −490.12786 |  | 0.1273 |
| VASP | r2scan+rvv10 (spin) | 500 | V8S12 | 15.953 | 8 | −245.09357 |  | 0.1016 |
| VASP | r2scan+rvv10 (spin) | 600 | V8S12 | 15.953 | 12 | −245.27118 | 0.024 | 0.0083 |
| VASP | r2scan+rvv10 (spin) | 500 | V2S4 | 19.661 | 14 | −69.10432 |  | 0.0063 |
| VASP | r2scan+rvv10 (spin) | 600 | V2S4 | 17.655 | 14 | −69.24110 | 0.012 | 0.0009 |
| VASP | r2scan+rvv10 (spin) | 600 | V2S4 | 17.678 | 16 | −69.24514 | −0.003 | 0.0011 |
| VASP | r2scan+rvv10 | 500 | V2S4 | 17.678 | 28 | −68.90871 |  | 0.2030 |
| VASP | r2scan+rvv10 (spin) | 500 | V2S4 | 17.678 | 28 | −69.20582 |  | 0.0103 |
| VASP | r2scan+rvv10 (spin) | 500 | V2S4 | 17.678 | 28 | −69.20843 |  | 0.0130 |
| VASP | r2scan+rvv10 (spin) | 500 | V4S8 | 17.678 | 36 | −138.02289 |  | 0.1055 |
| VASP | r2scan+rvv10 (spin) | 500 | V4S8 | 17.678 | 36 | −138.02284 |  | 0.1070 |
| VASP | r2scan+rvv10 (spin) | 600 | V2S4 | 17.678 | 28 | −69.24786 | 0.198 | 0.0195 |
| VASP | r2scan+rvv10 (spin) | 500 | V2S4 | 19.661 | 28 | −69.11017 |  | 0.0024 |
| VASP | r2scan+rvv10 (spin) | 500 | V2S4 | 19.661 | 28 | −69.11165 |  | 0.0033 |
| VASP | r2scan+rvv10 (spin) | 500 | V4S8 | 19.661 | 36 | −137.79562 |  | 0.1190 |
| VASP | r2scan+rvv10 (spin) | 500 | V3S4 | 15.619 | 18 | −87.43169 |  | 0.1229 |
| VASP | r2scan+rvv10 (spin) | 600 | V3S4 | 15.398 | 28 | −87.49429 | 0.214 | 0.0212 |
| VASP | r2scan+rvv10 | 500 | V3S4 | 15.398 | 72 | −86.66699 |  | 0.4261 |
| VASP | r2scan+rvv10 (spin) | 500 | V3S4 | 15.398 | 72 | −87.43701 |  | 0.0322 |
| VASP | r2scan+rvv10 (spin) | 500 | V3S4 | 15.398 | 72 | −87.43701 |  | 0.0338 |
| VASP | r2scan+rvv10 (spin) | 500 | V3S4 | 15.398 | 72 | −87.57552 |  | 1.1070 |
| VASP | r2scan+rvv10 (spin) | 500 | V6S8 | 15.398 | 76 | −174.94962 |  | 1.0559 |
| VASP | r2scan+rvv10 (spin) | 500 | V3S4 | 15.398 | 86 | −87.43517 |  | 0.0458 |
| VASP | r2scan+rvv10 (spin) | 500 | V6S8 | 15.398 | 39 | −175.02249 |  | 0.9467 |
| VASP | r2scan+rvv10 (spin) | 500 | V3S4 | 15.398 | 69 | −87.43664 |  | 0.0250 |
| VASP | r2scan+rvv10 (spin) | 500 | V6S8 | 15.398 | 39 | −175.12802 |  | 0.9930 |
| VASP | r2scan+rvv10 (spin) | 500 | V6S8 | 15.398 | 39 | −175.00931 |  | 0.9324 |
| VASP | r2scan+rvv10 (spin) | 500 | V3S4 | 15.398 | 72 | −87.43658 |  | 0.0267 |
| VASP | r2scan+rvv10 (spin) | 500 | V6S8 | 15.398 | 39 | −175.19978 |  | 1.0973 |
| VASP | r2scan+rvv10 (spin) | 600 | V6S8 | 16.237 | 17 | −175.80261 | −0.072 | 0.0395 |
| VASP | r2scan+rvv10 (spin) | 600 | V3S4 | 16.234 | 28 | −87.86030 | −0.009 | 0.0063 |
| VASP | r2scan+rvv10 (spin) | 600 | V6S8 | 16.237 | 64 | −175.79961 | 0.058 | 0.0530 |
| VASP | r2scan+rvv10 (spin) | 600 | V3S4 | 16.234 | 128 | −87.85829 | −0.006 | 0.0134 |
| VASP | r2scan+rvv10 (spin) | 500 | V3S4 | 16.237 | 72 | −87.49622 |  | 0.4004 |
| VASP | r2scan+rvv10 (spin) | 500 | V3S4 | 16.237 | 72 | −87.65027 |  | 0.2655 |
| VASP | r2scan+rvv10 (spin) | 500 | V6S8 | 16.237 | 61 | −175.90094 |  | 0.1601 |
| VASP | r2scan+rvv10 (spin) | 500 | V3S4 | 16.237 | 72 | −87.49634 |  | 0.4186 |
| VASP | r2scan+rvv10 (spin) | 500 | V6S8 | 16.237 | 39 | −175.70209 |  | 0.0534 |
| VASP | r2scan+rvv10 (spin) | 500 | V3S4 | 16.237 | 72 | −87.49721 |  | 0.4105 |
| VASP | r2scan+rvv10 (spin) | 500 | V6S8 | 16.237 | 61 | −175.67519 |  | 0.2670 |
| VASP | r2scan+rvv10 (spin) | 500 | V6S8 | 16.237 | 39 | −175.46252 |  | 0.2275 |
| VASP | r2scan+rvv10 (spin) | 500 | V3S4 | 16.237 | 69 | −87.49509 |  | 0.4041 |
| VASP | r2scan+rvv10 (spin) | 600 | V6S8 | 16.409 | 26 | −176.06629 | −0.015 | 0.0161 |
| VASP | r2scan+rvv10 (spin) | 600 | V6S8 | 16.409 | 61 | −176.06334 | 0.088 | 0.0103 |
| VASP | r2scan+rvv10 (spin) | 600 | V6S8 | 16.409 | 112 | −176.06371 | 0.086 | 0.0110 |
| VASP | r2scan+rvv10 (spin) | 500 | V4S16 | 23.352 | 6 | −200.86281 |  | 0.2053 |
| VASP | r2scan+rvv10 | 600 | V4S16 | 20.803 | 6 | −201.21303 | −0.026 | 0.0227 |
| VASP | r2scan+rvv10 | 600 | V4S16 | 20.775 | 6 | −201.21364 | 0.012 | 0.0090 |
| VASP | r2scan+rvv10 (spin) | 500 | V4S16 | 20.775 | 6 | −201.35312 |  | 0.9599 |
| VASP | r2scan+rvv10 | 500 | V4S16 | 20.775 | 6 | −201.11686 |  | 0.0263 |
| VASP | r2scan+rvv10 (spin) | 500 | V8S32 | 20.775 | 4 | −402.71038 |  | 0.9724 |
| VASP | r2scan+rvv10 (spin) | 600 | V4S16 | 21.011 | 6 | −201.71594 | −0.011 | 0.0120 |
| VASP | r2scan+rvv10 (spin) | 600 | V4S16 | 21.011 | 18 | −201.71818 | 0.079 | 0.0106 |
| VASP | r2scan+rvv10 (spin) | 500 | V4S16 | 21.011 | 22 | −200.87293 |  | 0.2021 |
| VASP | r2scan+rvv10 (spin) | 500 | V4S16 | 21.011 | 22 | −201.36380 |  | 0.8052 |
| VASP | r2scan+rvv10 (spin) | 500 | V4S16 | 21.011 | 22 | −201.62460 |  | 0.0141 |
| VASP | r2scan+rvv10 (spin) | 500 | V4S16 | 21.011 | 22 | −201.24564 |  | 1.0403 |
| VASP | r2scan+rvv10 (spin) | 500 | V8S32 | 21.011 | 17 | −403.25395 |  | 0.0168 |
| VASP | r2scan+rvv10 (spin) | 500 | V4S16 | 21.011 | 27 | −200.67336 |  | 0.1289 |
| VASP | r2scan+rvv10 (spin) | 600 | V4S16 | 21.014 | 6 | −201.50412 | −0.007 | 0.0091 |
| VASP | r2scan+rvv10 (spin) | 600 | V4S16 | 21.014 | 18 | −201.50610 | 0.070 | 0.0080 |
| VASP | r2scan+rvv10 (spin) | 500 | Li2Mg2 | 20.220 | 16 | −16.35180 |  | 0.0297 |
| VASP | r2scan+rvv10 | 600 | Li2Mg2 | 20.076 | 24 | −16.35691 | 0.005 | 0.0063 |
| VASP | r2scan+rvv10 | 600 | Li2Mg2 | 20.076 | 245 | −16.38837 | −0.065 | 0.0062 |
| VASP | r2scan+rvv10 (spin) | 500 | Li2S1 | 15.193 | 10 | −20.48585 |  | 0.0000 |
| VASP | r2scan+rvv10 | 600 | Li2S1 | 15.218 | 8 | −20.48852 | 0.004 | 0.0000 |
| VASP | r2scan+rvv10 | 600 | Li2S1 | 15.218 | 22 | −20.49586 | −0.152 | 0.0000 |
| VASP | r2scan+rvv10 (spin) | 500 | Li2Se1 | 17.959 | 10 | −26.54861 |  | 0.0000 |
| VASP | r2scan+rvv10 | 600 | Li2Se1 | 17.710 | 8 | −26.54874 | −0.004 | 0.0000 |
| VASP | r2scan+rvv10 | 600 | Li2Se1 | 17.710 | 20 | −26.55889 | −0.231 | 0.0000 |
| VASP | r2scan+rvv10 (spin) | 500 | V1 | 13.264 | 20 | −15.78391 |  | 0.0000 |
| VASP | r2scan+rvv10 (spin) | 600 | V1 | 13.171 | 56 | −15.80144 | 0.164 | 0.0000 |
| VASP | r2scan+rvv10 (spin) | 600 | V1 | 13.171 | 56 | −15.80144 | 0.166 | 0.0000 |
| VASP | r2scan+rvv10 (spin) | 500 | V1 | 13.171 | 120 | −15.79178 |  | 0.0000 |
| VASP | r2scan+rvv10 | 500 | V1 | 13.171 | 120 | −15.79178 |  | 0.0000 |
| VASP | r2scan+rvv10 (spin) | 500 | V2 | 13.171 | 70 | −31.56996 |  | 0.0000 |
| VASP | r2scan+rvv10 | 500 | V1 | 13.171 | 125 | −15.78617 |  | 0.0000 |
| VASP | r2scan+rvv10 (spin) | 500 | V2 | 13.171 | 333 | −31.57488 |  | 0.0000 |
| VASP | r2scan+rvv10 | 500 | V1 | 13.171 | 145 | −15.78752 |  | 0.0000 |
| VASP | r2scan+rvv10 | 600 | V1 | 13.171 | 286 | −15.80211 | −0.008 | 0.0000 |
| VASP | r2scan+rvv10 (spin) | 500 | Li1Mg2 | 20.849 | 14 | −12.28483 |  | 0.0252 |
| VASP | r2scan+rvv10 | 600 | Li1Mg2 | 20.578 | 20 | −12.24842 | −0.055 | 0.0039 |
| VASP | r2scan+rvv10 | 600 | Li1Mg2 | 20.578 | 161 | −12.28588 | −0.070 | 0.0170 |
